# Thermal expansion and heat capacity: Sn2B2OF8, polymorph S2

The nominal charges in Sn2B2OF8 are Sn +2, B +3, O -2 and F -1.

Thermal expansion and heat capacity of polymorph S2, from harmonic phonons in the learned potential
| At 300 K | Value | Error bar | The bar covers |
| --- | --- | --- | --- |
| Volume expansion, first order (10⁻⁶/K) | 94.9 | ±21.9 | supercell, mesh and strain; the two theories |
| Volume expansion, quasi-harmonic over volume (10⁻⁶/K) | 116.3 | ±32.3 | the two theories; the fit's range |
| Grüneisen parameter, αBV/Cv | 0.65 | ±0.15 | supercell, mesh and strain; the two theories |
| Cp (J/(K mol of atoms)) | 18.57 | ±0.21 | supercell, mesh and strain; the expansion's bar |
| Vibrational entropy (J/(K mol of atoms)) | 23.71 | ±0.01 | supercell, mesh and strain |
| Static bulk modulus (GPa) | 14.8 | ±0.1 | supercell, mesh and strain |
| Bulk modulus, quasi-harmonic over volume (GPa) | 11.5 | ±1.3 | the fit's range |
| Cp (J/(g K)) | 0.565 | ±0.006 | supercell, mesh and strain; the expansion's bar |
| Debye temperature of the hot limit, from the mean square frequency (K) | 989 | not calculated | nothing |

Linear expansion of S2 at 300 K, to first order (10⁻⁶/K)
| Run | Along a | Along b | Along c | Least principal value | Middle | Greatest |
| --- | --- | --- | --- | --- | --- | --- |
| Main | 53.0 | 53.1 | 6.0 | −15.8 | 11.8 | 98.9 |
| Repeated with other settings | 50.0 | 46.4 | 18.6 | −1.1 | 10.0 | 90.7 |

Against temperature
| T (K) | Volume expansion, first order (10⁻⁶/K) | Volume expansion, quasi-harmonic over volume (10⁻⁶/K) | Cp, first order (J/(g K)) | Bulk modulus, quasi-harmonic over volume (GPa) |
| --- | --- | --- | --- | --- |
| 100 | 79.9 | 86.1 | 0.297 | 13.7 |
| 200 | 91.3 | 104.3 | 0.464 | 12.6 |
| 300 | 94.9 | 116.3 | 0.565 | 11.5 |

Sources of the error bar on the first-order volume expansion of S2, added in quadrature
| Source | Arithmetic | Change (10⁻⁶/K) |
| --- | --- | --- |
| supercell, mesh and strain | 99.64 − 94.91 | 4.73 |
| the two theories | 116.26 − 94.91 | 21.35 |

Limits and warnings
No bar covers anharmonicity beyond the quasi-harmonic level or the functional's error.
With the force constants interpolated between the supercell's own wave vectors, S2 has imaginary modes down to 0.36i THz, which are left out of any sum that meets them. At q = (−1/10, 0, −1/10) in the conventional cell's reciprocal axes, interpolation gives 0.36i THz, and a supercell that holds that wave vector gives 0.28 THz. So that mode is an artefact of the interpolation. False softness tends to overstate the atoms' thermal motion, and makes other values that hang on the lowest modes less sure.
In S2 51% of the rms force at 600 K isn't harmonic, so its values at that temperature and above are rough.
For F in S2 40% of the rms force isn't harmonic at 300 K, so that element's motion is rough from there.
No separate long-range electric term is added to the phonons, so the splitting of longitudinal from transverse optical modes is missing at Γ and rough near it.
Values above room temperature assume that the phase survives.

Wall time and hardware
The relaxation and the phonons at rest, under strain and at each volume, with their tests, in the learned potential, for S2 (26 atoms in the cell): 163 s on one H100 and 20 CPU cores, both shared with up to five other calculations.

Further known sources of error: the form of the fit or interpolation.
